# The defects' optical transitions: KSe5Br3N4O3, polymorph S44

The nominal charges in KSe5Br3N4O3 are K +1, Se +4, Br -1, N -3 and O -2.

Light moves an electron faster than the atoms can follow. So a defect absorbs at its level's distance from a band plus the energy by which its new charge then relaxes, and emits at that distance less the relaxation of its old one. Each of those relaxation energies needs one charge calculated with the atoms where the other charge had left them.

The supercell of 64 atoms, the settings of VASP's r²SCAN+rVV10, the formation energy and the crystal's chemical potentials are those of the native point defects. There the perfect cell's energy was −702.0605 eV, and HSE06's band edges gave E_v = −0.843 eV and a gap of 2.09 eV.

In such a cell the atoms screen the old charge q′, and only the electrons screen the new one, q. A unit charge's images cost 0.4951 eV with the electronic permittivity (from a finite field in r²SCAN, with principal values of 2.93, 3.44 and 4.04) and 0.3182 eV with the static one, so the relaxed atoms hold a charge p = −q′(1 − 0.3182/0.4951). After Gake, Kumagai, Freysoldt and Oba, the correction is then the old charge's own, less 0.4951(q′ + p)², plus 0.4951(q + p)², less (q + p)C + (q − q′)C′. C is the constant by which the sudden change of potential at the far atoms differs from a point charge's, and C′ is the old charge's such constant, from its table. That point charge is put on the atom with the largest share of the orbital, if that is over a quarter, and otherwise on the defect. A transition's error bar has those two constants' scatter and the two states' change with k. Levels in the gap were taken with common defects first. The list needn't be complete, and some of its defects may be rare.

## The O interstitial (−1/−2)

Among the native defects, the two relaxed states gave these values.

| State | E_defect − E_perfect (eV) | Far atoms' constant (V) | E_corr (eV) | E_f against the pure elements, at E_F = 0 (eV) |
|---|---|---|---|---|
| O interstitial at −1 | −5.908 | −0.104 | 0.214 | 0.82 |
| O interstitial at −2 | −5.416 | −0.201 | 0.872 | 2.82 |

At charge −1, with the atoms of charge −2, VASP ended with these iterations and levels, in eV.

```
       N       E                     dE             d eps       ncg     rms          rms(c)
...
DAV:  11    -0.707505505838E+03   -0.15091E-01   -0.31746E-01   896   0.134E+00    0.839E-01
DAV:  12    -0.707503974888E+03    0.15309E-02   -0.73774E-02  1024   0.688E-01    0.392E-01
DAV:  13    -0.707503596309E+03    0.37858E-03   -0.14728E-02  1056   0.338E-01    0.223E-01
DAV:  14    -0.707503041491E+03    0.55482E-03   -0.44673E-03   936   0.215E-01    0.105E-01
DAV:  15    -0.707502585586E+03    0.45591E-03   -0.31069E-03  1120   0.164E-01    0.684E-02
DAV:  16    -0.707502465400E+03    0.12019E-03   -0.96645E-04   888   0.906E-02
   1 F= -.70750247E+03 E0= -.70750247E+03  d E =-.364580E-15  mag=     1.0000

  free  energy   TOTEN  =      -707.50246540 eV
  energy  without entropy=     -707.50246540  energy(sigma->0) =     -707.50246540

 spin component 1
 k-point     1 :       0.2300    0.2700    0.2080
  band No.  band energies     occupation
    191      -0.9059      1.00000
    192      -0.8780      1.00000
    193      -0.8062      1.00000
    194      -0.6338      1.00000
    195      -0.5440      1.00000
    196      -0.4193      1.00000
    197       1.0058      0.00000
    198       1.3934      0.00000
    199       1.4817      0.00000
    200       1.5435      0.00000
    201       1.6231      0.00000
    202       1.7307      0.00000
 spin component 2
 k-point     1 :       0.2300    0.2700    0.2080
  band No.  band energies     occupation
    190      -1.0101      1.00000
    191      -0.8704      1.00000
    192      -0.8424      1.00000
    193      -0.7424      1.00000
    194      -0.5040      1.00000
    195      -0.3488      1.00000
    196      -0.1256      0.00000
    197       1.0100      0.00000
    198       1.4068      0.00000
    199       1.4872      0.00000
    200       1.5505      0.00000
    201       1.6448      0.00000
```

This single point took 4 min of wall time on 16 CPU cores. Its potentials at the atoms were these, and are compared with those of the old charge's relaxed cell. Its atoms are N 1 to 16, O 17 to 29, K 30 to 33, Se 34 to 53 and Br 54 to 65.

```
       1 -73.8460       2 -74.0965       3 -74.0458       4 -73.6986       5 -74.1567
       6 -73.9846       7 -73.9603       8 -74.1757       9 -73.7326      10 -73.9978
      11 -73.9424      12 -73.8243      13 -73.9383      14 -73.7049      15 -73.6841
      16 -73.9470      17 -78.8628      18 -78.9661      19 -78.7526      20 -79.0227
      21 -78.6171      22 -80.0864      23 -79.3326      24 -79.2499      25 -79.1156
      26 -78.7036      27 -78.8833      28 -79.4410      29 -79.3425      30 -15.7377
      31 -15.6229      32 -16.2005      33 -15.6793      34 -63.0849      35 -65.0645
      36 -63.2654      37 -65.1326      38 -65.1898      39 -62.9553      40 -65.1514
      41 -63.1688      42 -63.3259      43 -64.1907      44 -63.4851      45 -65.3633
      46 -63.0393      47 -63.2020      48 -65.1556      49 -62.8619      50 -64.8814
      51 -63.3349      52 -63.4792      53 -65.1723      54 -69.4713      55 -70.3109
      56 -69.9008      57 -70.4057      58 -70.5572      59 -70.5180      60 -69.7184
      61 -70.2332      62 -69.9997      63 -69.1839      64 -69.6152      65 -69.1370
```

Here p = 0.715, and C = 0.109 V with a scatter of 0.146 V, so the correction is 0.872 − 0.4951 × (−1.285)² + 0.4951 × (−0.285)² − (−0.285)(0.109) − (+1)(−0.201) = +0.326 eV. Charge −1 then relaxes by (−707.5025 + (0.326)) − (−707.9684 + (0.214)) = 0.58 eV.

At charge −2, with the atoms of charge −1, VASP ended with these iterations and levels, in eV.

```
       N       E                     dE             d eps       ncg     rms          rms(c)
...
DAV:   6    -0.706922842329E+03    0.23604E-01   -0.83221E-02   568   0.649E-01    0.425E-01
DAV:   7    -0.706921518563E+03    0.13238E-02   -0.49485E-02   504   0.422E-01    0.236E-01
DAV:   8    -0.706921918047E+03   -0.39948E-03   -0.54441E-03   424   0.132E-01    0.216E-01
DAV:   9    -0.706921726000E+03    0.19205E-03   -0.20152E-03   448   0.914E-02    0.151E-01
DAV:  10    -0.706921432480E+03    0.29352E-03   -0.22885E-03   464   0.857E-02    0.464E-02
DAV:  11    -0.706921446625E+03   -0.14145E-04   -0.24113E-04   304   0.386E-02
   1 F= -.70692145E+03 E0= -.70692145E+03  d E =-.578021E-13

  free  energy   TOTEN  =      -706.92144663 eV
  energy  without entropy=     -706.92144663  energy(sigma->0) =     -706.92144663

 k-point     1 :       0.2300    0.2700    0.2080
  band No.  band energies     occupation
    191      -0.7777      2.00000
    192      -0.6883      2.00000
    193      -0.5997      2.00000
    194      -0.5214      2.00000
    195      -0.3603      2.00000
    196       1.0607      2.00000
    197       1.2722      0.00000
    198       1.5850      0.00000
    199       1.6451      0.00000
    200       1.7088      0.00000
    201       1.7667      0.00000
    202       1.8479      0.00000
```

This single point took 3 min of wall time on 16 CPU cores. Its potentials at the atoms were these, and are compared with those of the old charge's relaxed cell. Its atoms are N 1 to 16, O 17 to 29, K 30 to 33, Se 34 to 53 and Br 54 to 65.

```
       1 -74.0932       2 -74.2879       3 -74.2294       4 -74.0082       5 -74.3039
       6 -74.3108       7 -74.2791       8 -74.3142       9 -74.0409      10 -74.2393
      11 -74.1810      12 -74.0775      13 -74.1915      14 -74.1596      15 -74.1233
      16 -74.1981      17 -78.7339      18 -78.8355      19 -78.6512      20 -78.8890
      21 -78.8761      22 -78.8890      23 -78.9051      24 -79.2240      25 -78.8190
      26 -78.8917      27 -78.8857      28 -79.1709      29 -78.9743      30 -15.8712
      31 -15.4924      32 -16.0761      33 -15.4508      34 -62.8687      35 -64.7329
      36 -62.7369      37 -64.7403      38 -64.7175      39 -62.7676      40 -65.1546
      41 -63.2111      42 -63.2861      43 -63.1449      44 -62.7615      45 -64.9678
      46 -63.0889      47 -63.1204      48 -65.1106      49 -62.8040      50 -65.1437
      51 -63.2091      52 -63.4139      53 -64.8718      54 -69.8255      55 -70.1355
      56 -69.6156      57 -70.4920      58 -70.6337      59 -70.2984      60 -69.8971
      61 -70.2492      62 -69.8651      63 -69.3838      64 -70.4371      65 -68.3492
```

Here p = 0.357, and C = −0.119 V with a scatter of 0.108 V, so the correction is 0.214 − 0.4951 × (−0.643)² + 0.4951 × (−1.643)² − (−1.643)(−0.119) − (−1)(−0.104) = +1.046 eV. Charge −2 then relaxes by (−706.9215 + (1.046)) − (−707.4769 + (0.872)) = 0.73 eV. At these atoms the electron is spread widely enough to count as a band's, so the defect's own relaxation energy may be larger than this.

The level is the difference of the two formation energies, 2.82 − (0.82) = 1.99 eV above the valence band. At charge −1 an electron is on a host Se 3.4 Å away. At charge −2 an electron is on a host Se 3.5 Å away. A carrier spread out at the other charge's atoms, so the marked energies may be only bounds, with no band shape.

| The carrier comes from or goes to the | Zero-phonon line (eV) | Absorption (eV) | Emission (eV) | Width at 300 K (eV) |
|---|---|---|---|---|
| conduction band | 2.09 − 1.99 = 0.10 | 0.10 + 0.58 = 0.68 ± 0.33 | 0.10 − 0.73 = −0.63 ± 0.25 or less (so no light) |  |
| valence band | 1.99 | 1.99 + 0.73 = 2.72 ± 0.25 or more | 1.99 − 0.58 = 1.41 ± 0.33 |  |

## The O interstitial (0/−1)

Among the native defects, the two relaxed states gave these values.

| State | E_defect − E_perfect (eV) | Far atoms' constant (V) | E_corr (eV) | E_f against the pure elements, at E_F = 0 (eV) |
|---|---|---|---|---|
| O interstitial at 0 | −6.604 | 0.000 | 0.000 | −0.93 |
| O interstitial at −1 | −5.908 | −0.104 | 0.214 | 0.82 |

At charge 0, with the atoms of charge −1, VASP ended with these iterations and levels, in eV.

```
       N       E                     dE             d eps       ncg     rms          rms(c)
...
DAV:   3    -0.708036678654E+03   -0.11088E-01   -0.30865E-01   456   0.123E+00    0.110E+00
DAV:   4    -0.708030231924E+03    0.64467E-02   -0.62067E-02   568   0.725E-01    0.564E-01
DAV:   5    -0.708032394046E+03   -0.21621E-02   -0.20193E-02   456   0.360E-01    0.183E-01
DAV:   6    -0.708031976584E+03    0.41746E-03   -0.21360E-03   536   0.148E-01    0.111E-01
DAV:   7    -0.708032002812E+03   -0.26228E-04   -0.17715E-03   448   0.996E-02    0.651E-02
DAV:   8    -0.708032015164E+03   -0.12352E-04   -0.13789E-04   264   0.415E-02
   1 F= -.70803202E+03 E0= -.70803202E+03  d E =-.582888E-23

  free  energy   TOTEN  =      -708.03201516 eV
  energy  without entropy=     -708.03201516  energy(sigma->0) =     -708.03201516

 k-point     1 :       0.2300    0.2700    0.2080
  band No.  band energies     occupation
    190      -1.1958      2.00000
    191      -1.0594      2.00000
    192      -0.9399      2.00000
    193      -0.8017      2.00000
    194      -0.7386      2.00000
    195      -0.5576      2.00000
    196      -0.0878      0.00000
    197       1.1073      0.00000
    198       1.5222      0.00000
    199       1.5873      0.00000
    200       1.6195      0.00000
    201       1.6712      0.00000
```

This single point took 2 min of wall time on 16 CPU cores. Its potentials at the atoms were these, and are compared with those of the old charge's relaxed cell. Its atoms are N 1 to 16, O 17 to 29, K 30 to 33, Se 34 to 53 and Br 54 to 65.

```
       1 -73.7183       2 -73.9112       3 -73.8576       4 -73.6926       5 -74.0474
       6 -73.9083       7 -73.8757       8 -74.0650       9 -73.7165      10 -73.8816
      11 -73.8286      12 -73.7021      13 -73.8347      14 -73.7024      15 -73.6677
      16 -73.8416      17 -78.9632      18 -79.1582      19 -78.8413      20 -78.8544
      21 -78.5565      22 -80.0192      23 -79.1047      24 -79.2481      25 -78.9323
      26 -78.6372      27 -78.6871      28 -79.3447      29 -79.3730      30 -15.6903
      31 -15.5037      32 -15.9387      33 -15.4345      34 -63.0141      35 -65.1070
      36 -63.3230      37 -65.2445      38 -65.2178      39 -62.9434      40 -64.9881
      41 -63.3065      42 -63.5432      43 -65.3051      44 -63.7521      45 -65.1699
      46 -63.1858      47 -63.2456      48 -65.1616      49 -62.9145      50 -64.8280
      51 -63.2646      52 -63.3728      53 -65.1664      54 -69.4777      55 -70.3371
      56 -69.9033      57 -70.4918      58 -70.4449      59 -70.5134      60 -69.6336
      61 -70.3114      62 -69.8782      63 -69.8680      64 -70.4274      65 -69.9652
```

Here p = 0.357, and C = 0.087 V with a scatter of 0.120 V, so the correction is 0.214 − 0.4951 × (−0.643)² + 0.4951 × (0.357)² − (0.357)(0.087) − (+1)(−0.104) = +0.146 eV. Charge 0 then relaxes by (−708.0320 + (0.146)) − (−708.6646 + (0.000)) = 0.78 eV.

At charge −1, with the atoms of charge 0, VASP ended with these iterations and levels, in eV.

```
       N       E                     dE             d eps       ncg     rms          rms(c)
...
DAV:  12    -0.707527861078E+03    0.49766E-02   -0.86155E-02  1016   0.736E-01    0.391E-01
DAV:  13    -0.707526602313E+03    0.12588E-02   -0.15823E-02  1056   0.348E-01    0.219E-01
DAV:  14    -0.707525373868E+03    0.12284E-02   -0.54208E-03   912   0.231E-01    0.114E-01
DAV:  15    -0.707524650221E+03    0.72365E-03   -0.44222E-03  1120   0.188E-01    0.746E-02
DAV:  16    -0.707524575253E+03    0.74967E-04   -0.13840E-03   936   0.101E-01    0.454E-02
DAV:  17    -0.707524566315E+03    0.89382E-05   -0.21272E-04   512   0.439E-02
   1 F= -.70752457E+03 E0= -.70752457E+03  d E =-.238814E-08  mag=     1.0000

  free  energy   TOTEN  =      -707.52456632 eV
  energy  without entropy=     -707.52456631  energy(sigma->0) =     -707.52456631

 spin component 1
 k-point     1 :       0.2300    0.2700    0.2080
  band No.  band energies     occupation
    191      -0.8889      1.00000
    192      -0.8498      1.00000
    193      -0.7391      1.00000
    194      -0.6760      1.00000
    195      -0.4738      1.00000
    196       1.2129      1.00000
    197       1.3697      0.00000
    198       1.6013      0.00000
    199       1.6515      0.00000
    200       1.7181      0.00000
    201       1.7613      0.00000
    202       1.8299      0.00000
 spin component 2
 k-point     1 :       0.2300    0.2700    0.2080
  band No.  band energies     occupation
    190      -0.9910      1.00000
    191      -0.8710      1.00000
    192      -0.8401      1.00000
    193      -0.7279      1.00000
    194      -0.6673      1.00000
    195      -0.4668      1.00000
    196       1.4480      0.00000
    197       1.5749      0.00000
    198       1.6589      0.00000
    199       1.6863      0.00000
    200       1.7844      0.00000
    201       1.8161      0.00000
```

This single point took 4 min of wall time on 16 CPU cores. Its potentials at the atoms were these, and are compared with those of the old charge's relaxed cell. Its atoms are N 1 to 16, O 17 to 29, K 30 to 33, Se 34 to 53 and Br 54 to 65.

```
       1 -73.9842       2 -74.1281       3 -74.0782       4 -73.9018       5 -74.2048
       6 -74.1022       7 -74.0655       8 -74.2254       9 -73.9190      10 -74.0894
      11 -74.0334      12 -73.9711      13 -73.9964      14 -74.1243      15 -74.0952
      16 -74.0044      17 -78.7617      18 -79.2483      19 -78.6647      20 -78.8141
      21 -78.7961      22 -79.2106      23 -78.7155      24 -79.1092      25 -78.6349
      26 -78.7514      27 -78.7723      28 -78.9074      29 -79.0560      30 -15.8527
      31 -15.4642      32 -15.8933      33 -15.4644      34 -62.6948      35 -64.7768
      36 -62.8973      37 -64.8955      38 -65.1324      39 -62.9146      40 -65.0352
      41 -63.2317      42 -63.3245      43 -64.8214      44 -63.0159      45 -64.6853
      46 -63.0826      47 -63.1286      48 -65.0062      49 -62.8633      50 -65.0396
      51 -63.2380      52 -63.3335      53 -64.4030      54 -69.7757      55 -70.1905
      56 -69.6803      57 -70.3890      58 -70.5471      59 -69.8538      60 -69.7702
      61 -70.3505      62 -69.6126      63 -70.3107      64 -70.4807      65 -70.2533
```

Here p = 0.000, and C = −0.130 V with a scatter of 0.138 V, so the correction is 0.000 − 0.4951 × (0.000)² + 0.4951 × (−1.000)² − (−1.000)(−0.130) − (−1)(0.000) = +0.365 eV. Charge −1 then relaxes by (−707.5246 + (0.365)) − (−707.9684 + (0.214)) = 0.60 eV. At these atoms the electron is spread widely enough to count as a band's, so the defect's own relaxation energy may be larger than this.

The level is the difference of the two formation energies, 0.82 − (−0.93) = 1.75 eV above the valence band. At charge −1 an electron is on a host Se 3.4 Å away. A carrier spread out at the other charge's atoms, so the marked energies may be only bounds, with no band shape.

| The carrier comes from or goes to the | Zero-phonon line (eV) | Absorption (eV) | Emission (eV) | Width at 300 K (eV) |
|---|---|---|---|---|
| conduction band | 2.09 − 1.75 = 0.34 | 0.34 + 0.78 = 1.12 ± 0.17 | 0.34 − 0.60 = −0.25 ± 0.14 or less (so no light) |  |
| valence band | 1.75 | 1.75 + 0.60 = 2.35 ± 0.14 or more | 1.75 − 0.78 = 0.97 ± 0.17 |  |

## The Se vacancy (−1/−2)

Among the native defects, the two relaxed states gave these values.

| State | E_defect − E_perfect (eV) | Far atoms' constant (V) | E_corr (eV) | E_f against the pure elements, at E_F = 0 (eV) |
|---|---|---|---|---|
| Se vacancy at −1 | 14.767 | 0.017 | 0.335 | 1.79 |
| Se vacancy at −2 | 14.895 | −0.042 | 1.190 | 3.61 |

At charge −1, with the atoms of charge −2, VASP ended with these iterations and levels, in eV.

```
       N       E                     dE             d eps       ncg     rms          rms(c)
...
DAV:  12    -0.686773438384E+03    0.64668E-02   -0.88456E-02  1072   0.785E-01    0.468E-01
DAV:  13    -0.686775145757E+03   -0.17074E-02   -0.27947E-02   904   0.368E-01    0.325E-01
DAV:  14    -0.686775286970E+03   -0.14121E-03   -0.13377E-02  1056   0.229E-01    0.247E-01
DAV:  15    -0.686775124574E+03    0.16240E-03   -0.10163E-02   936   0.161E-01    0.175E-01
DAV:  16    -0.686774901541E+03    0.22303E-03   -0.32554E-03   912   0.120E-01    0.521E-02
DAV:  17    -0.686774961675E+03   -0.60134E-04   -0.68759E-04   776   0.728E-02
   1 F= -.68677496E+03 E0= -.68677371E+03  d E =-.250715E-02  mag=     1.0000

  free  energy   TOTEN  =      -686.77496168 eV
  energy  without entropy=     -686.77245453  energy(sigma->0) =     -686.77370810

 spin component 1
 k-point     1 :       0.2300    0.2700    0.2080
  band No.  band energies     occupation
    185      -1.1361      1.00000
    186      -1.0539      1.00000
    187      -0.9700      1.00000
    188      -0.8584      1.00000
    189      -0.8029      1.00000
    190      -0.6591      1.00000
    191       0.8393      0.00000
    192       1.2099      0.00000
    193       1.3020      0.00000
    194       1.3603      0.00000
    195       1.4872      0.00000
    196       1.5734      0.00000
 spin component 2
 k-point     1 :       0.2300    0.2700    0.2080
  band No.  band energies     occupation
    184      -1.2029      1.00000
    185      -1.0616      1.00000
    186      -0.9625      1.00000
    187      -0.8570      1.00000
    188      -0.7778      1.00000
    189      -0.5780      0.95858
    190      -0.5289      0.04142
    191       0.8456      0.00000
    192       1.2298      0.00000
    193       1.3478      0.00000
    194       1.3774      0.00000
    195       1.5001      0.00000
```

This single point took 4 min of wall time on 16 CPU cores. Its potentials at the atoms were these, and are compared with those of the old charge's relaxed cell. Its atoms are N 1 to 16, O 17 to 28, K 29 to 32, Se 33 to 51 and Br 52 to 63.

```
       1 -73.8937       2 -74.2934       3 -74.2447       4 -73.8504       5 -74.0988
       6 -74.1439       7 -74.1249       8 -74.1017       9 -73.8817      10 -74.2056
      11 -74.1503      12 -73.8698      13 -74.1044      14 -73.7977      15 -73.7892
      16 -74.1130      17 -79.0603      18 -79.2119      19 -78.9600      20 -79.1252
      21 -78.7930      22 -80.4261      23 -79.5091      24 -79.5591      25 -79.2429
      26 -78.9028      27 -78.9803      28 -79.6671      29 -15.8542      30 -15.7761
      31 -16.4359      32 -16.2037      33 -63.2557      34 -65.2761      35 -63.9423
      36 -65.4023      37 -63.0562      38 -65.2862      39 -63.4236      40 -63.5899
      41 -64.3038      42 -63.8194      43 -65.5256      44 -63.2769      45 -63.3687
      46 -65.4736      47 -63.1610      48 -65.0606      49 -63.4200      50 -63.5547
      51 -65.4302      52 -69.6971      53 -70.1512      54 -70.1494      55 -70.6732
      56 -70.6320      57 -70.6758      58 -69.8600      59 -70.4444      60 -70.2464
      61 -69.4182      62 -69.7875      63 -69.5553
```

Here p = 0.715, and C = 0.103 V with a scatter of 0.144 V, so the correction is 1.190 − 0.4951 × (−1.285)² + 0.4951 × (−0.285)² − (−0.285)(0.103) − (+1)(−0.042) = +0.483 eV. Charge −1 then relaxes by (−686.7737 + (0.483)) − (−687.2933 + (0.335)) = 0.67 eV. At these atoms the hole is spread widely enough to count as a band's, so the defect's own relaxation energy may be larger than this.

At charge −2, with the atoms of charge −1, VASP ended with these iterations and levels, in eV.

```
       N       E                     dE             d eps       ncg     rms          rms(c)
...
DAV:   5    -0.686474460550E+03    0.20738E-01   -0.16783E-01   456   0.901E-01    0.735E-01
DAV:   6    -0.686478953652E+03   -0.44931E-02   -0.13013E-01   488   0.522E-01    0.606E-01
DAV:   7    -0.686474348476E+03    0.46052E-02   -0.14557E-01   496   0.432E-01    0.323E-01
DAV:   8    -0.686473227918E+03    0.11206E-02   -0.93548E-03   432   0.186E-01    0.135E-01
DAV:   9    -0.686473205015E+03    0.22903E-04   -0.15636E-03   432   0.895E-02    0.614E-02
DAV:  10    -0.686473182371E+03    0.22644E-04   -0.47542E-04   344   0.535E-02
   1 F= -.68647318E+03 E0= -.68647318E+03  d E =-.124822E-11

  free  energy   TOTEN  =      -686.47318237 eV
  energy  without entropy=     -686.47318237  energy(sigma->0) =     -686.47318237

 k-point     1 :       0.2300    0.2700    0.2080
  band No.  band energies     occupation
    185      -0.9605      2.00000
    186      -0.8585      2.00000
    187      -0.7051      2.00000
    188      -0.6417      2.00000
    189      -0.5334      2.00000
    190       0.8601      2.00000
    191       1.0720      0.00000
    192       1.3398      0.00000
    193       1.4146      0.00000
    194       1.5189      0.00000
    195       1.5732      0.00000
    196       1.6008      0.00000
```

This single point took 3 min of wall time on 16 CPU cores. Its potentials at the atoms were these, and are compared with those of the old charge's relaxed cell. Its atoms are N 1 to 16, O 17 to 28, K 29 to 32, Se 33 to 51 and Br 52 to 63.

```
       1 -74.2437       2 -74.4608       3 -74.4008       4 -74.2055       5 -74.3379
       6 -74.4778       7 -74.4460       8 -74.3389       9 -74.2340      10 -74.4449
      11 -74.3843      12 -74.2345      13 -74.3795      14 -74.3129      15 -74.2748
      16 -74.3860      17 -78.8283      18 -78.9736      19 -78.7658      20 -79.1083
      21 -79.0728      22 -78.9881      23 -79.0855      24 -79.5556      25 -79.0116
      26 -79.1180      27 -79.0779      28 -79.5079      29 -16.0699      30 -15.6599
      31 -16.2451      32 -15.7378      33 -63.1153      34 -64.8158      35 -63.3030
      36 -64.8353      37 -62.8372      38 -65.3604      39 -63.4667      40 -63.5153
      41 -63.1921      42 -62.9180      43 -65.1522      44 -63.2588      45 -63.2980
      46 -65.4432      47 -63.1220      48 -65.3532      49 -63.3385      50 -63.5252
      51 -65.2202      52 -70.0139      53 -70.2608      54 -69.8475      55 -70.6628
      56 -70.7025      57 -70.5447      58 -70.0752      59 -70.4054      60 -70.0491
      61 -69.4921      62 -70.5383      63 -68.6082
```

Here p = 0.357, and C = −0.108 V with a scatter of 0.114 V, so the correction is 0.335 − 0.4951 × (−0.643)² + 0.4951 × (−1.643)² − (−1.643)(−0.108) − (−1)(0.017) = +1.305 eV. Charge −2 then relaxes by (−686.4732 + (1.305)) − (−687.1654 + (1.190)) = 0.81 eV. At these atoms the electron is spread widely enough to count as a band's, so the defect's own relaxation energy may be larger than this.

The level is the difference of the two formation energies, 3.61 − (1.79) = 1.83 eV above the valence band. At charge −1 an electron is on a host Se 4.1 Å away. At charge −2 an electron is on a host Se 4.2 Å away. No band shape: the two structures differ by up to 1.2 Å, by a rebuilding or a change of site, so absorption and emission needn't belong to one cycle. A carrier spread out at the other charge's atoms, so the marked energies may be only bounds, with no band shape.

| The carrier comes from or goes to the | Zero-phonon line (eV) | Absorption (eV) | Emission (eV) | Width at 300 K (eV) |
|---|---|---|---|---|
| conduction band | 2.09 − 1.83 = 0.27 | 0.27 + 0.67 = 0.94 ± 0.31 or more | 0.27 − 0.81 = −0.54 ± 0.33 or less (so no light) |  |
| valence band | 1.83 | 1.83 + 0.81 = 2.63 ± 0.33 or more | 1.83 − 0.67 = 1.16 ± 0.31 or less |  |

## The Se vacancy (0/−1)

Among the native defects, the two relaxed states gave these values.

| State | E_defect − E_perfect (eV) | Far atoms' constant (V) | E_corr (eV) | E_f against the pure elements, at E_F = 0 (eV) |
|---|---|---|---|---|
| Se vacancy at 0 | 14.291 | 0.000 | 0.000 | 0.13 |
| Se vacancy at −1 | 14.767 | 0.017 | 0.335 | 1.79 |

At charge 0, with the atoms of charge −1, VASP ended with these iterations and levels, in eV.

```
       N       E                     dE             d eps       ncg     rms          rms(c)
...
DAV:   2    -0.687073753574E+03    0.37680E-01   -0.70408E-01   496   0.233E+00    0.176E+00
DAV:   3    -0.687088814351E+03   -0.15061E-01   -0.29416E-01   456   0.120E+00    0.107E+00
DAV:   4    -0.687081773343E+03    0.70410E-02   -0.65271E-02   560   0.759E-01    0.545E-01
DAV:   5    -0.687084051616E+03   -0.22783E-02   -0.18222E-02   440   0.328E-01    0.195E-01
DAV:   6    -0.687083594468E+03    0.45715E-03   -0.21555E-03   544   0.146E-01    0.108E-01
DAV:   7    -0.687083642589E+03   -0.48121E-04   -0.12477E-03   424   0.831E-02
   1 F= -.68708364E+03 E0= -.68708364E+03  d E =-.993305E-27

  free  energy   TOTEN  =      -687.08364259 eV
  energy  without entropy=     -687.08364259  energy(sigma->0) =     -687.08364259

 k-point     1 :       0.2300    0.2700    0.2080
  band No.  band energies     occupation
    184      -1.3376      2.00000
    185      -1.1981      2.00000
    186      -1.0814      2.00000
    187      -0.9612      2.00000
    188      -0.8812      2.00000
    189      -0.7491      2.00000
    190      -0.3468      0.00000
    191       0.9545      0.00000
    192       1.2364      0.00000
    193       1.3679      0.00000
    194       1.3945      0.00000
    195       1.4610      0.00000
```

This single point took 2 min of wall time on 16 CPU cores. Its potentials at the atoms were these, and are compared with those of the old charge's relaxed cell. Its atoms are N 1 to 16, O 17 to 28, K 29 to 32, Se 33 to 51 and Br 52 to 63.

```
       1 -73.8797       2 -74.0680       3 -74.0143       4 -73.8451       5 -74.0837
       6 -74.0939       7 -74.0612       8 -74.0897       9 -73.8684      10 -74.1090
      11 -74.0533      12 -73.8679      13 -74.0077      14 -73.8273      15 -73.7910
      16 -74.0146      17 -79.2318      18 -79.3253      19 -79.1263      20 -79.0826
      21 -78.7744      22 -80.2037      23 -79.2849      24 -79.5362      25 -79.1276
      26 -78.8776      27 -78.8849      28 -79.6131      29 -15.8922      30 -15.7110
      31 -16.1241      32 -15.7188      33 -63.2720      34 -65.3998      35 -63.9551
      36 -65.3737      37 -63.0251      38 -65.2033      39 -63.5063      40 -63.7138
      41 -65.4633      42 -63.8149      43 -65.3652      44 -63.3931      45 -63.4738
      46 -65.4461      47 -63.1489      48 -65.0602      49 -63.3905      50 -63.4732
      51 -65.4035      52 -69.6895      53 -70.7033      54 -70.3017      55 -70.6350
      56 -70.4936      57 -70.6859      58 -69.8172      59 -70.5168      60 -70.0689
      61 -69.9501      62 -70.5022      63 -70.2339
```

Here p = 0.357, and C = 0.095 V with a scatter of 0.118 V, so the correction is 0.335 − 0.4951 × (−0.643)² + 0.4951 × (0.357)² − (0.357)(0.095) − (+1)(0.017) = +0.143 eV. Charge 0 then relaxes by (−687.0836 + (0.143)) − (−687.7690 + (0.000)) = 0.83 eV. At these atoms the hole is spread widely enough to count as a band's, so the defect's own relaxation energy may be larger than this.

At charge −1, with the atoms of charge 0, VASP ended with these iterations and levels, in eV.

```
       N       E                     dE             d eps       ncg     rms          rms(c)
...
DAV:  11    -0.686834543618E+03   -0.20877E-01   -0.31093E-01   896   0.125E+00    0.917E-01
DAV:  12    -0.686827769509E+03    0.67741E-02   -0.70257E-02  1000   0.707E-01    0.373E-01
DAV:  13    -0.686827445795E+03    0.32371E-03   -0.15297E-02   904   0.324E-01    0.213E-01
DAV:  14    -0.686826353102E+03    0.10927E-02   -0.64125E-03  1024   0.246E-01    0.116E-01
DAV:  15    -0.686825847908E+03    0.50519E-03   -0.38175E-03  1104   0.179E-01    0.684E-02
DAV:  16    -0.686825765463E+03    0.82445E-04   -0.11205E-03   824   0.946E-02
   1 F= -.68682577E+03 E0= -.68682577E+03  d E =-.717343E-06  mag=     1.0000

  free  energy   TOTEN  =      -686.82576546 eV
  energy  without entropy=     -686.82576475  energy(sigma->0) =     -686.82576510

 spin component 1
 k-point     1 :       0.2300    0.2700    0.2080
  band No.  band energies     occupation
    185      -1.0914      1.00000
    186      -0.9801      1.00000
    187      -0.9196      1.00000
    188      -0.8009      1.00000
    189      -0.7082      1.00000
    190       1.0091      0.99999
    191       1.1334      0.00001
    192       1.3642      0.00000
    193       1.4389      0.00000
    194       1.4827      0.00000
    195       1.5377      0.00000
    196       1.5909      0.00000
 spin component 2
 k-point     1 :       0.2300    0.2700    0.2080
  band No.  band energies     occupation
    184      -1.2452      1.00000
    185      -1.0826      1.00000
    186      -0.9727      1.00000
    187      -0.9142      1.00000
    188      -0.7853      1.00000
    189      -0.6985      1.00000
    190       1.2377      0.00000
    191       1.3374      0.00000
    192       1.4308      0.00000
    193       1.4812      0.00000
    194       1.5433      0.00000
    195       1.6004      0.00000
```

This single point took 3 min of wall time on 16 CPU cores. Its potentials at the atoms were these, and are compared with those of the old charge's relaxed cell. Its atoms are N 1 to 16, O 17 to 28, K 29 to 32, Se 33 to 51 and Br 52 to 63.

```
       1 -74.1059       2 -74.2698       3 -74.2172       4 -74.0963       5 -74.1957
       6 -74.2235       7 -74.1877       8 -74.1978       9 -74.1165      10 -74.3000
      11 -74.2418      12 -74.0979      13 -74.2033      14 -74.2414      15 -74.2040
      16 -74.2097      17 -78.8938      18 -79.3759      19 -78.8049      20 -78.9895
      21 -78.9908      22 -79.1360      23 -78.9392      24 -79.4852      25 -78.8637
      26 -79.0067      27 -78.9529      28 -79.3556      29 -16.0793      30 -15.6215
      31 -16.0687      32 -15.6433      33 -63.0447      34 -64.8723      35 -63.4607
      36 -65.2435      37 -63.0075      38 -65.2269      39 -63.4977      40 -63.5847
      41 -64.6911      42 -63.0681      43 -64.9444      44 -63.3625      45 -63.3522
      46 -65.3128      47 -63.1519      48 -65.2412      49 -63.3857      50 -63.4940
      51 -64.9602      52 -69.9624      53 -70.4039      54 -69.8510      55 -70.5128
      56 -70.6228      57 -70.3249      58 -69.9802      59 -70.5207      60 -69.8537
      61 -70.4791      62 -70.6426      63 -70.1768
```

Here p = 0.000, and C = −0.176 V with a scatter of 0.197 V, so the correction is 0.000 − 0.4951 × (0.000)² + 0.4951 × (−1.000)² − (−1.000)(−0.176) − (−1)(0.000) = +0.319 eV. Charge −1 then relaxes by (−686.8258 + (0.319)) − (−687.2933 + (0.335)) = 0.45 eV. At these atoms the electron is spread widely enough to count as a band's, so the defect's own relaxation energy may be larger than this.

The level is the difference of the two formation energies, 1.79 − (0.13) = 1.65 eV above the valence band. At charge −1 an electron is on a host Se 4.1 Å away. A carrier spread out at the other charge's atoms, so the marked energies may be only bounds, with no band shape.

| The carrier comes from or goes to the | Zero-phonon line (eV) | Absorption (eV) | Emission (eV) | Width at 300 K (eV) |
|---|---|---|---|---|
| conduction band | 2.09 − 1.65 = 0.44 | 0.44 + 0.83 = 1.27 ± 0.28 or more | 0.44 − 0.45 = −0.01 ± 0.20 or less (so no light) |  |
| valence band | 1.65 | 1.65 + 0.45 = 2.11 ± 0.20 or more | 1.65 − 0.83 = 0.82 ± 0.28 or less |  |

## Limits

Only two points fix each parabola, so a large change of structure is described roughly. No transition's strength was calculated, nor the rate at which it would pass without light, so these are where bands would lie and not how bright they would be. An absorption above the gap would be hidden by the crystal's own. The error bars leave out the cell's size and the functional. The Br interstitial (+1/0) is left out, as the orbital that would be filled or emptied is centred far from the defect.
